# Powder patterns and thermal motion: SrMnAg2I8, polymorph S19

DFT here is VASP in r²SCAN+rVV10.

The nominal charges in SrMnAg2I8 are Sr +2, Mn +4, Ag +1 and I -1.

Conventional cell of polymorph S19 at 300 K, from DFT's static cell and the learned potential's expansion by zero-point and thermal motion together
| Space group | a (Å) | b | c | α (°) | β | γ |
| --- | --- | --- | --- | --- | --- | --- |
| P2_1 | 11.337 | 4.528 | 17.567 | 90.0 | 101.1 | 90.0 |

Its highest X-ray peaks from 2θ = 3.1° to 70°, simulated for a wavelength of 1.5406 Å and lines 0.12° wide, each given by the reflection that adds the most at its top, and how far the learned potential's own cell would shift that
| h k l | d (Å) | 2θ (°) | Peak's height (highest = 100) | Shift in 2θ (°) |
| --- | --- | --- | --- | --- |
| 2 1 0 | 3.511 | 25.35 | 39 | 0.26 |
| 3 0 1 | 3.489 | 25.51 | 39 | 0.01 |
| 2 1 −2 | 3.400 | 26.19 | 95 | 0.18 |
| 1 1 3 | 3.276 | 27.20 | 72 | 0.32 |
| 2 1 −3 | 3.173 | 28.10 | 55 | 0.14 |
| 1 0 5 | 3.127 | 28.53 | 100 | 0.10 |

Mean square displacements in S19 at 300 K, in the learned potential (Å²)
| Mn | Sr | Ag | I |
| --- | --- | --- | --- |
| 0.0260 | 0.0232 | 0.0831 | 0.0319 |

Limits and warnings
Texture, absorption, anomalous scattering and diffuse scattering are left out.
The neutron pattern is the nuclei's alone, with no magnetic lines.
With the force constants interpolated between the supercell's own wave vectors, S19 has imaginary modes down to 0.35i THz, which are left out of any sum that meets them. At q = (−3/10, 1/5, 1/10) in the conventional cell's reciprocal axes, interpolation gives 0.35i THz, and a supercell that holds that wave vector gives 0.38 THz. So that mode is an artefact of the interpolation. False softness tends to overstate the atoms' thermal motion, and makes other values that hang on the lowest modes less sure.
In S19 50% of the rms force at 300 K isn't harmonic, so its values at that temperature and above are rough.
No separate long-range electric term is added to the phonons, so the splitting of longitudinal from transverse optical modes is missing at Γ and rough near it.
Fluorescence from Mn would raise the background at this wavelength (copper Kα₁).
